# Tests for magnetic moments: K16CaPb11Br32O4

The nominal charges in K16CaPb11Br32O4 are K +1, Ca +2, Pb +2, Br -1 and O -2.

Our DFT code, spin-polarised r²SCAN, polymorph F2 (state F2-5), seeded moments: parallel (some lines and columns)
Crystal: 64 atoms, lattice volume = 2165.717 Å³
Starting moments: Σ|m| = 64 μB on 64 of 64 sites
SCF iter   1: F=-249180.481439 eV  dr2=2.41e2  M=5.429 μB ∫|m|=10.080 μB
SCF iter   2: F=-249343.287450 eV  dr2=4.94e1  M=0.000 μB ∫|m|=4.355 μB
SCF iter  11: F=-249368.310931 eV  dr2=4.95e-4  M=0.000 μB ∫|m|=0.101 μB
SCF iter  20: F=-249368.311500 eV  dr2=5.98e-10  M=0.000 μB ∫|m|=0.000 μB
SCF converged after 20 iterations
Magnetization: 0.0000 μB (278.0000 up, 278.0000 down)
Absolute magnetization: 0.0001 μB (∫|ρ↑−ρ↓|, with the PAW one-centre terms)
E sigma→0 (E₀):  -249368.311500 eV

Our DFT code, spin-polarised r²SCAN, polymorph F2 (state F2-5), seeded moments: opposed 1 (some lines and columns)
Crystal: 64 atoms, lattice volume = 2165.717 Å³
Starting moments: Σ|m| = 64 μB on 64 of 64 sites
SCF iter   1: F=-249222.991574 eV  dr2=1.97e2  M=-4.037 μB ∫|m|=10.424 μB
SCF iter   2: F=-249344.373285 eV  dr2=4.72e1  M=0.000 μB ∫|m|=5.107 μB
SCF iter  11: F=-249368.310297 eV  dr2=1.98e-4  M=0.000 μB ∫|m|=0.170 μB
SCF iter  20: F=-249368.311500 eV  dr2=2.38e-10  M=0.000 μB ∫|m|=0.000 μB
SCF converged after 20 iterations
Magnetization: 0.0000 μB (278.0000 up, 278.0000 down)
Absolute magnetization: 0.0001 μB (∫|ρ↑−ρ↓|, with the PAW one-centre terms)
E sigma→0 (E₀):  -249368.311500 eV

Our DFT code, spin-polarised r²SCAN, polymorph F2 (state F2-5), seeded moments: opposed 2 (some lines and columns)
Crystal: 64 atoms, lattice volume = 2165.717 Å³
Starting moments: Σ|m| = 64 μB on 64 of 64 sites
SCF iter   1: F=-249221.786141 eV  dr2=1.99e2  M=0.000 μB ∫|m|=9.618 μB
SCF iter   2: F=-249344.531629 eV  dr2=4.70e1  M=0.000 μB ∫|m|=4.781 μB
SCF iter  11: F=-249368.310430 eV  dr2=1.73e-4  M=0.000 μB ∫|m|=0.162 μB
SCF iter  20: F=-249368.311500 eV  dr2=2.65e-10  M=0.000 μB ∫|m|=0.000 μB
SCF converged after 20 iterations
Magnetization: 0.0000 μB (278.0000 up, 278.0000 down)
Absolute magnetization: 0.0001 μB (∫|ρ↑−ρ↓|, with the PAW one-centre terms)
E sigma→0 (E₀):  -249368.311500 eV

Our DFT code, spin-polarised r²SCAN, polymorph F3 (state F3-1), seeded moments: parallel (some lines and columns)
Crystal: 64 atoms, lattice volume = 2096.496 Å³
Starting moments: Σ|m| = 64 μB on 64 of 64 sites
SCF iter   1: F=-249329.985422 eV  dr2=7.23e1  M=0.000 μB ∫|m|=5.894 μB
SCF iter   2: F=-249353.103421 eV  dr2=3.21e1  M=0.000 μB ∫|m|=4.191 μB
SCF iter  10: F=-249368.170520 eV  dr2=2.03e-4  M=0.000 μB ∫|m|=0.092 μB
SCF iter  18: F=-249368.170957 eV  dr2=1.82e-9  M=0.000 μB ∫|m|=0.000 μB
SCF converged after 18 iterations
Magnetization: 0.0000 μB (278.0000 up, 278.0000 down)
Absolute magnetization: 0.0001 μB (∫|ρ↑−ρ↓|, with the PAW one-centre terms)
E sigma→0 (E₀):  -249368.170957 eV

Our DFT code, spin-polarised r²SCAN, polymorph F3 (state F3-1), seeded moments: opposed 1 (some lines and columns)
Crystal: 64 atoms, lattice volume = 2096.496 Å³
Starting moments: Σ|m| = 64 μB on 64 of 64 sites
SCF iter   1: F=-249328.544700 eV  dr2=7.32e1  M=0.000 μB ∫|m|=6.998 μB
SCF iter   2: F=-249352.819406 eV  dr2=3.21e1  M=0.000 μB ∫|m|=5.189 μB
SCF iter  10: F=-249368.170381 eV  dr2=1.89e-4  M=0.000 μB ∫|m|=0.101 μB
SCF iter  19: F=-249368.170957 eV  dr2=3.74e-10  M=0.000 μB ∫|m|=0.000 μB
SCF converged after 19 iterations
Magnetization: 0.0000 μB (278.0000 up, 278.0000 down)
Absolute magnetization: 0.0001 μB (∫|ρ↑−ρ↓|, with the PAW one-centre terms)
E sigma→0 (E₀):  -249368.170957 eV

Our DFT code, spin-polarised r²SCAN, polymorph F3 (state F3-1), seeded moments: opposed 2 (some lines and columns)
Crystal: 64 atoms, lattice volume = 2096.496 Å³
Starting moments: Σ|m| = 64 μB on 64 of 64 sites
SCF iter   1: F=-249330.371840 eV  dr2=7.14e1  M=0.000 μB ∫|m|=6.412 μB
SCF iter   2: F=-249352.671793 eV  dr2=3.24e1  M=0.000 μB ∫|m|=4.784 μB
SCF iter  10: F=-249368.169477 eV  dr2=3.13e-4  M=0.000 μB ∫|m|=0.194 μB
SCF iter  18: F=-249368.170957 eV  dr2=1.69e-9  M=0.000 μB ∫|m|=0.000 μB
SCF converged after 18 iterations
Magnetization: 0.0000 μB (278.0000 up, 278.0000 down)
Absolute magnetization: 0.0001 μB (∫|ρ↑−ρ↓|, with the PAW one-centre terms)
E sigma→0 (E₀):  -249368.170957 eV

Our DFT code, spin-polarised r²SCAN, polymorph S232, seeded moments: parallel (some lines and columns)
Crystal: 64 atoms, lattice volume = 2135.301 Å³
Starting moments: Σ|m| = 64 μB on 64 of 64 sites
SCF iter   1: F=-248976.132106 eV  dr2=4.63e2  M=10.022 μB ∫|m|=13.004 μB
SCF iter   2: F=-249324.572891 eV  dr2=8.02e1  M=0.000 μB ∫|m|=4.765 μB
SCF iter  11: F=-249368.211481 eV  dr2=1.30e-3  M=0.000 μB ∫|m|=0.139 μB
SCF iter  20: F=-249368.212790 eV  dr2=1.32e-9  M=0.000 μB ∫|m|=0.000 μB
SCF converged after 20 iterations
Magnetization: 0.0000 μB (278.0000 up, 278.0000 down)
Absolute magnetization: 0.0001 μB (∫|ρ↑−ρ↓|, with the PAW one-centre terms)
E sigma→0 (E₀):  -249368.212790 eV

Our DFT code, spin-polarised r²SCAN, polymorph S232, seeded moments: opposed 1 (some lines and columns)
Crystal: 64 atoms, lattice volume = 2135.301 Å³
Starting moments: Σ|m| = 64 μB on 64 of 64 sites
SCF iter   1: F=-249010.525805 eV  dr2=4.27e2  M=-1.211 μB ∫|m|=12.327 μB
SCF iter   2: F=-249319.425409 eV  dr2=8.76e1  M=0.000 μB ∫|m|=5.378 μB
SCF iter  11: F=-249368.211485 eV  dr2=1.56e-3  M=0.000 μB ∫|m|=0.129 μB
SCF iter  20: F=-249368.212790 eV  dr2=1.79e-9  M=0.000 μB ∫|m|=0.000 μB
SCF converged after 20 iterations
Magnetization: 0.0000 μB (278.0000 up, 278.0000 down)
Absolute magnetization: 0.0001 μB (∫|ρ↑−ρ↓|, with the PAW one-centre terms)
E sigma→0 (E₀):  -249368.212790 eV

Our DFT code, spin-polarised r²SCAN, polymorph S232, seeded moments: opposed 2 (some lines and columns)
Crystal: 64 atoms, lattice volume = 2135.301 Å³
Starting moments: Σ|m| = 64 μB on 64 of 64 sites
SCF iter   1: F=-248990.236437 eV  dr2=4.49e2  M=3.450 μB ∫|m|=12.344 μB
SCF iter   2: F=-249321.789044 eV  dr2=8.38e1  M=0.000 μB ∫|m|=5.132 μB
SCF iter  10: F=-249368.209301 eV  dr2=3.48e-3  M=0.000 μB ∫|m|=0.243 μB
SCF iter  19: F=-249368.212790 eV  dr2=4.92e-9  M=0.000 μB ∫|m|=0.000 μB
SCF converged after 19 iterations
Magnetization: 0.0000 μB (278.0000 up, 278.0000 down)
Absolute magnetization: 0.0001 μB (∫|ρ↑−ρ↓|, with the PAW one-centre terms)
E sigma→0 (E₀):  -249368.212790 eV

Our DFT code, spin-polarised r²SCAN, polymorph S242, seeded moments: parallel (some lines and columns)
Crystal: 64 atoms, lattice volume = 2122.098 Å³
Starting moments: Σ|m| = 64 μB on 64 of 64 sites
SCF iter   1: F=-249097.232028 eV  dr2=3.33e2  M=8.000 μB ∫|m|=11.663 μB
SCF iter   2: F=-249330.339749 eV  dr2=7.03e1  M=0.000 μB ∫|m|=4.651 μB
SCF iter  10: F=-249368.230131 eV  dr2=2.23e-3  M=0.000 μB ∫|m|=0.230 μB
SCF iter  19: F=-249368.234278 eV  dr2=1.93e-9  M=0.000 μB ∫|m|=0.000 μB
SCF converged after 19 iterations
Magnetization: 0.0000 μB (278.0000 up, 278.0000 down)
Absolute magnetization: 0.0001 μB (∫|ρ↑−ρ↓|, with the PAW one-centre terms)
E sigma→0 (E₀):  -249368.234278 eV

Our DFT code, spin-polarised r²SCAN, polymorph S242, seeded moments: opposed 1 (some lines and columns)
Crystal: 64 atoms, lattice volume = 2122.098 Å³
Starting moments: Σ|m| = 64 μB on 64 of 64 sites
SCF iter   1: F=-249050.563869 eV  dr2=3.81e2  M=-3.987 μB ∫|m|=11.981 μB
SCF iter   2: F=-249336.142752 eV  dr2=5.98e1  M=0.000 μB ∫|m|=5.020 μB
SCF iter  11: F=-249368.232967 eV  dr2=7.27e-4  M=0.000 μB ∫|m|=0.158 μB
SCF iter  21: F=-249368.234278 eV  dr2=2.55e-10  M=0.000 μB ∫|m|=0.000 μB
SCF converged after 21 iterations
Magnetization: 0.0000 μB (278.0000 up, 278.0000 down)
Absolute magnetization: 0.0001 μB (∫|ρ↑−ρ↓|, with the PAW one-centre terms)
E sigma→0 (E₀):  -249368.234278 eV

Our DFT code, spin-polarised r²SCAN, polymorph S242, seeded moments: opposed 2 (some lines and columns)
Crystal: 64 atoms, lattice volume = 2122.098 Å³
Starting moments: Σ|m| = 64 μB on 64 of 64 sites
SCF iter   1: F=-249048.452153 eV  dr2=3.83e2  M=1.968 μB ∫|m|=11.665 μB
SCF iter   2: F=-249336.205366 eV  dr2=5.97e1  M=0.000 μB ∫|m|=4.786 μB
SCF iter  11: F=-249368.233009 eV  dr2=7.02e-4  M=0.000 μB ∫|m|=0.154 μB
SCF iter  20: F=-249368.234278 eV  dr2=7.64e-10  M=0.000 μB ∫|m|=0.000 μB
SCF converged after 20 iterations
Magnetization: 0.0000 μB (278.0000 up, 278.0000 down)
Absolute magnetization: 0.0001 μB (∫|ρ↑−ρ↓|, with the PAW one-centre terms)
E sigma→0 (E₀):  -249368.234278 eV

Our DFT code, spin-polarised r²SCAN, polymorph S274, seeded moments: parallel (some lines and columns)
Crystal: 64 atoms, lattice volume = 2117.850 Å³
Starting moments: Σ|m| = 64 μB on 64 of 64 sites
SCF iter   1: F=-249149.561760 eV  dr2=2.77e2  M=6.494 μB ∫|m|=10.262 μB
SCF iter   2: F=-249326.455119 eV  dr2=7.66e1  M=0.000 μB ∫|m|=4.631 μB
SCF iter  11: F=-249368.143388 eV  dr2=6.81e-4  M=0.000 μB ∫|m|=0.156 μB
SCF iter  20: F=-249368.144604 eV  dr2=6.42e-10  M=0.000 μB ∫|m|=0.000 μB
SCF converged after 20 iterations
Magnetization: 0.0000 μB (278.0000 up, 278.0000 down)
Absolute magnetization: 0.0001 μB (∫|ρ↑−ρ↓|, with the PAW one-centre terms)
E sigma→0 (E₀):  -249368.144604 eV

Our DFT code, spin-polarised r²SCAN, polymorph S274, seeded moments: opposed 1 (some lines and columns)
Crystal: 64 atoms, lattice volume = 2117.850 Å³
Starting moments: Σ|m| = 64 μB on 64 of 64 sites
SCF iter   1: F=-249169.403731 eV  dr2=2.56e2  M=-2.000 μB ∫|m|=10.821 μB
SCF iter   2: F=-249340.740263 eV  dr2=5.27e1  M=0.000 μB ∫|m|=5.234 μB
SCF iter  11: F=-249368.143424 eV  dr2=5.96e-4  M=0.000 μB ∫|m|=0.150 μB
SCF iter  20: F=-249368.144604 eV  dr2=7.99e-10  M=0.000 μB ∫|m|=0.000 μB
SCF converged after 20 iterations
Magnetization: 0.0000 μB (278.0000 up, 278.0000 down)
Absolute magnetization: 0.0001 μB (∫|ρ↑−ρ↓|, with the PAW one-centre terms)
E sigma→0 (E₀):  -249368.144604 eV

Our DFT code, spin-polarised r²SCAN, polymorph S274, seeded moments: opposed 2 (some lines and columns)
Crystal: 64 atoms, lattice volume = 2117.850 Å³
Starting moments: Σ|m| = 64 μB on 64 of 64 sites
SCF iter   1: F=-249175.219476 eV  dr2=2.50e2  M=-1.431 μB ∫|m|=10.312 μB
SCF iter   2: F=-249327.791806 eV  dr2=7.36e1  M=0.000 μB ∫|m|=5.173 μB
SCF iter  11: F=-249368.143156 eV  dr2=5.46e-4  M=0.000 μB ∫|m|=0.168 μB
SCF iter  20: F=-249368.144604 eV  dr2=6.13e-10  M=0.000 μB ∫|m|=0.000 μB
SCF converged after 20 iterations
Magnetization: 0.0000 μB (278.0000 up, 278.0000 down)
Absolute magnetization: 0.0001 μB (∫|ρ↑−ρ↓|, with the PAW one-centre terms)
E sigma→0 (E₀):  -249368.144604 eV
